# A shear to the peak of the stress for S1: Ca2Sn5I2O6

Its self-consistent runs, the preliminary ones and those for corrections included. Energies and band edges depend on the cutoff and k-points, and different programs and functionals share no zero. A gap that is reported also takes in k-points off these meshes
| Program | Functional | Cutoff (eV) | Cell | Å³/atom | k-points | Energy (eV) | Band edges on its mesh (eV) | Pressure (GPa) | Largest force (eV/Å) |
| --- | --- | --- | --- | --- | --- | --- | --- | --- | --- |
| Our DFT code | r2scan+rvv10 | 500 | Ca4Sn10O12I4 | 23.397 | 10 | −104594.60013 | 6.1295 8.0680 | 0.000 | 0.0010 |
| Our DFT code | r2scan+rvv10 | 500 | Ca4Sn10O12I4 | 23.397 | 31 | −104594.60090 | 6.1194 8.0681 | −0.001 | 0.0025 |
| Our DFT code | r2scan+rvv10 | 500 | Ca4Sn10O12I4 | 23.397 | 19 | −104594.59895 | 6.1303 8.0774 | 0.004 | 0.0005 |
| Our DFT code | r2scan+rvv10 | 500 | Ca4Sn10O12I4 | 23.631 | 19 | −104594.58998 | 6.0288 8.0057 | −0.223 | 0.0020 |
| Our DFT code | r2scan+rvv10 | 500 | Ca4Sn10O12I4 | 23.631 | 19 | −104594.58243 | 5.9946 7.9841 | −0.312 | 0.0010 |
| Our DFT code | r2scan+rvv10 | 500 | Ca4Sn10O12I4 | 23.631 | 19 | −104594.59392 | 6.0199 7.9791 | −0.077 | 0.0007 |
| Our DFT code | r2scan+rvv10 | 500 | Ca4Sn10O12I4 | 23.397 | 19 | −104594.59324 | 6.1398 8.0873 | 0.009 | 0.0026 |
| Our DFT code | r2scan+rvv10 | 500 | Ca4Sn10O12I4 | 23.397 | 19 | −104594.59611 | 6.1191 8.0676 | 0.005 | 0.0013 |
| Our DFT code | r2scan+rvv10 | 500 | Ca4Sn10O12I4 | 23.385 | 19 | −104594.59916 | 6.1386 8.0864 | 0.003 | 0.0022 |
| Our DFT code | r2scan+rvv10 | 500 | Ca4Sn10O12I4 | 23.392 | 19 | −104594.59915 | 6.1346 8.0827 | −0.002 | 0.0019 |
| Our DFT code | r2scan+rvv10 | 500 | Ca4Sn10O12I4 | 23.376 | 19 | −104594.57137 | 6.1732 8.1200 | −0.008 | 0.0014 |
| Our DFT code | r2scan+rvv10 | 500 | Ca4Sn10O12I4 | 23.384 | 19 | −104594.57144 | 6.1667 8.1131 | −0.005 | 0.0018 |
| Our DFT code | r2scan+rvv10 | 500 | Ca4Sn10O12I4 | 23.376 | 19 | −104594.57146 | 6.1710 8.1168 | −0.000 | 0.0019 |
| Our DFT code | r2scan+rvv10 | 500 | Ca4Sn10O12I4 | 23.354 | 19 | −104594.47309 | 6.1984 8.1388 | 0.005 | 0.0018 |
| Our DFT code | r2scan+rvv10 | 500 | Ca4Sn10O12I4 | 23.396 | 19 | −104594.47334 | 6.1715 8.1127 | 0.013 | 0.0008 |
| Our DFT code | r2scan+rvv10 | 500 | Ca4Sn10O12I4 | 23.409 | 19 | −104594.47345 | 6.1647 8.1070 | 0.002 | 0.0007 |
| Our DFT code | r2scan+rvv10 | 500 | Ca4Sn10O12I4 | 23.442 | 19 | −104594.30795 | 6.1816 8.0398 | 0.020 | 0.0011 |
| Our DFT code | r2scan+rvv10 | 500 | Ca4Sn10O12I4 | 23.500 | 19 | −104594.30842 | 6.1396 8.0045 | 0.008 | 0.0006 |
| Our DFT code | r2scan+rvv10 | 500 | Ca4Sn10O12I4 | 23.525 | 19 | −104594.30860 | 6.1232 7.9920 | 0.000 | 0.0012 |
| Our DFT code | r2scan+rvv10 | 500 | Ca4Sn10O12I4 | 23.641 | 19 | −104594.10681 | 6.1651 7.8929 | 0.051 | 0.0016 |
| Our DFT code | r2scan+rvv10 | 500 | Ca4Sn10O12I4 | 23.749 | 19 | −104594.11054 | 6.0828 7.8443 | 0.011 | 0.0009 |
| Our DFT code | r2scan+rvv10 | 500 | Ca4Sn10O12I4 | 23.822 | 19 | −104594.11110 | 6.0282 7.8135 | 0.011 | 0.0021 |
| Our DFT code | r2scan+rvv10 | 500 | Ca4Sn10O12I4 | 24.090 | 19 | −104594.11274 | 5.8368 7.7038 | 0.011 | 0.0018 |
| Our DFT code | r2scan+rvv10 | 500 | Ca4Sn10O12I4 | 24.778 | 19 | −104594.12377 | 5.4939 7.4524 | 0.046 | 0.0016 |
| Our DFT code | r2scan+rvv10 | 500 | Ca4Sn10O12I4 | 25.467 | 19 | −104594.12923 | 5.2327 7.1961 | −0.002 | 0.0008 |
| Our DFT code | r2scan+rvv10 | 500 | Ca4Sn10O12I4 | 25.277 | 19 | −104594.13060 | 5.3064 7.2664 | 0.009 | 0.0013 |
| Our DFT code | r2scan+rvv10 | 500 | Ca4Sn10O12I4 | 25.335 | 19 | −104594.13077 | 5.2825 7.2447 | 0.001 | 0.0021 |
| Our DFT code | r2scan+rvv10 | 500 | Ca4Sn10O12I4 | 23.467 | 19 | −104594.39785 | 6.1223 8.0581 | 0.001 | 0.0012 |
| Our DFT code | r2scan+rvv10 | 500 | Ca4Sn10O12I4 | 23.471 | 19 | −104594.39800 | 6.1218 8.0584 | −0.002 | 0.0013 |
| Our DFT code | r2scan+rvv10 | 500 | Ca4Sn10O12I4 | 23.583 | 19 | −104594.21112 | 6.1517 7.9301 | 0.009 | 0.0019 |
| Our DFT code | r2scan+rvv10 | 500 | Ca4Sn10O12I4 | 23.599 | 19 | −104594.21179 | 6.1369 7.9196 | 0.003 | 0.0025 |
| Our DFT code | r2scan+rvv10 | 500 | Ca4Sn10O12I4 | 23.562 | 19 | −104594.26079 | 6.1309 7.9517 | −0.005 | 0.0020 |
| Our DFT code | r2scan+rvv10 | 500 | Ca4Sn10O12I4 | 23.545 | 19 | −104594.26075 | 6.1413 7.9586 | 0.002 | 0.0012 |
| Our DFT code | r2scan+rvv10 | 500 | Ca4Sn10O12I4 | 23.636 | 19 | −104594.16139 | 6.1375 7.8959 | 0.015 | 0.0014 |
| Our DFT code | r2scan+rvv10 | 500 | Ca4Sn10O12I4 | 23.657 | 19 | −104594.16181 | 6.1242 7.8859 | 0.001 | 0.0015 |
